# The removal of an element for F1-1: LiErAlPbBr9

Its self-consistent runs, the preliminary ones and those for corrections included. Energies and band edges depend on the cutoff and k-points, and different programs and functionals share no zero
| Program | Functional | Cutoff (eV) | Cell | Å³/atom | k-points | Energy (eV) | Pressure (GPa) | Largest force (eV/Å) |
| --- | --- | --- | --- | --- | --- | --- | --- | --- |
| VASP | r2scan+rvv10 (spin, 4f in the core) | 500 | Pb2Er2Al2Br18 | 41.366 | 5 | −458.31972 |  | 0.3971 |
| VASP | r2scan+rvv10 (spin, 4f in the core) | 600 | Pb2Er2Al2Br18 | 34.256 | 5 | −458.94865 | −0.021 | 0.0191 |
| VASP | r2scan+rvv10 (spin, 4f in the core) | 600 | Pb2Er2Al2Br18 | 34.229 | 5 | −458.94765 | −0.001 | 0.0019 |
| VASP | r2scan+rvv10 (spin, 4f in the core) | 500 | Pb2Er2Al2Br18 | 33.880 | 5 | −458.29009 |  | 0.3358 |
| VASP | r2scan+rvv10 (spin, 4f in the core) | 600 | Pb2Er2Al2Br18 | 33.226 | 7 | −458.96955 | −0.020 | 0.0182 |
| VASP | r2scan+rvv10 (spin, 4f in the core) | 600 | Pb2Er2Al2Br18 | 33.226 | 20 | −458.96937 | −0.007 | 0.0185 |
| VASP | r2scan+rvv10 (spin, 4f in the core) | 600 | Pb2Er2Al2Br18 | 33.196 | 10 | −458.96979 | 0.002 | 0.0014 |
| VASP | r2scan+rvv10 (4f in the core) | 500 | Pb2Er2Al2Br18 | 34.229 | 5 | −458.43791 |  | 0.1749 |
| VASP | r2scan+rvv10 (spin, 4f in the core) | 500 | Pb2Er2Al2Br18 | 34.229 | 5 | −458.93364 |  | 0.0021 |
| VASP | r2scan+rvv10 (spin, 4f in the core) | 500 | Pb2Er2Al2Br18 | 34.229 | 5 | −458.43793 |  | 0.1531 |
| VASP | r2scan+rvv10 (spin, 4f in the core) | 500 | Pb2Er2Al2Br18 | 34.229 | 5 | −458.93960 |  | 0.0105 |
| VASP | r2scan+rvv10 (spin, 4f in the core) | 500 | Pb2Er2Al2Br18 | 34.229 | 5 | −458.93961 |  | 0.0103 |
| VASP | r2scan+rvv10 (spin, 4f in the core) | 500 | Pb2Er2Al2Br18 | 34.229 | 5 | −458.93961 |  | 0.0105 |
| VASP | r2scan+rvv10 (spin, 4f in the core) | 500 | Pb2Er2Al2Br18 | 34.229 | 5 | −458.93960 |  | 0.0107 |
| VASP | r2scan+rvv10 (spin, 4f in the core) | 500 | Pb2Er2Al2Br18 | 34.229 | 5 | −458.43791 |  | 0.1631 |
| VASP | r2scan+rvv10 (spin, 4f in the core) | 600 | Pb2Er2Al2Br18 | 34.222 | 18 | −458.94775 | 0.003 | 0.0025 |
| VASP | r2scan+rvv10 (spin, 4f in the core) | 600 | Pb2Er2Al2Br18 | 34.201 | 18 | −458.95380 | 0.001 | 0.0052 |
| VASP | r2scan+rvv10 (4f in the core) | 500 | Pb2Er2Al2Br18 | 33.196 | 10 | −458.44071 |  | 0.1929 |
| VASP | r2scan+rvv10 (spin, 4f in the core) | 500 | Pb2Er2Al2Br18 | 33.196 | 10 | −458.95608 |  | 0.0043 |
| VASP | r2scan+rvv10 (spin, 4f in the core) | 500 | Pb2Er2Al2Br18 | 33.196 | 10 | −458.95557 |  | 0.0044 |
| VASP | r2scan+rvv10 (spin, 4f in the core) | 500 | Pb2Er2Al2Br18 | 33.196 | 10 | −458.95608 |  | 0.0032 |
| VASP | r2scan+rvv10 (spin, 4f in the core) | 500 | Pb2Er2Al2Br18 | 33.196 | 10 | −458.95608 |  | 0.0037 |
| VASP | r2scan+rvv10 (spin, 4f in the core) | 500 | Pb2Er2Al2Br18 | 33.196 | 10 | −458.95557 |  | 0.0036 |
| VASP | r2scan+rvv10 (spin, 4f in the core) | 500 | Pb2Er2Al2Br18 | 33.196 | 10 | −458.95608 |  | 0.0033 |
| VASP | r2scan+rvv10 (spin, 4f in the core) | 500 | Pb2Er2Al2Br18 | 33.196 | 10 | −458.95557 |  | 0.0032 |
| VASP | r2scan+rvv10 (spin, 4f in the core) | 600 | Pb2Er2Al2Br18 | 33.157 | 18 | −458.96981 | 0.003 | 0.0038 |
| VASP | r2scan+rvv10 (spin, 4f in the core) | 600 | Pb2Er2Al2Br18 | 33.150 | 18 | −458.96931 | 0.003 | 0.0030 |
| VASP | r2scan+rvv10 (spin, 4f in the core) | 500 | Er2Br6 | 36.681 | 10 | −162.63798 |  | 0.2504 |
| VASP | r2scan+rvv10 (4f in the core) | 600 | Er2Br6 | 33.719 | 7 | −162.73035 | −0.065 | 0.0127 |
| VASP | r2scan+rvv10 (4f in the core) | 600 | Er2Br6 | 33.719 | 27 | −162.73119 | −0.050 | 0.0094 |
| VASP | r2scan+rvv10 (spin) | 500 | Pb4Br8 | 31.817 | 8 | −339.42451 |  | 0.0451 |
| VASP | r2scan+rvv10 | 600 | Pb4Br8 | 30.312 | 6 | −339.47095 | 0.033 | 0.0108 |
| VASP | r2scan+rvv10 | 600 | Pb4Br8 | 30.312 | 18 | −339.50761 | −0.004 | 0.0193 |
| VASP | r2scan+rvv10 (spin) | 500 | Al4Pb2Br16 | 36.984 | 5 | −373.49485 |  | 0.1596 |
| VASP | r2scan+rvv10 | 600 | Al4Pb2Br16 | 34.192 | 4 | −373.65318 | 0.011 | 0.0159 |
| VASP | r2scan+rvv10 | 600 | Al4Pb2Br16 | 34.192 | 14 | −373.65822 | 0.014 | 0.0175 |
| VASP | r2scan+rvv10 (spin, 4f in the core) | 600 | Pb2Er2Al2Br18 | 33.157 | 18 | −458.96980 | 0.020 | 0.0054 |
